# Excerpts of the magnetic runs: TaTi4NbVPS16Cl4 (part 4 of 4)

These runs are our DFT code's, and start from VASP's structure. Unless another functional is named they are based on r²SCAN, with a Hubbard U where the polymorph has one.

The nominal charges in TaTi4NbVPS16Cl4 are Ta +5, Ti +4, Nb +5, V +5, P +5, S -2 and Cl -1.

Occupation-matrix control in r²SCAN+U, polymorph S95, Ti with 0 electrons on two of the cell's eight Ti ions, over which the whole cell's energy is shared, while the others start as they last ended: 1 of 1 starts converged (the shell has 1 high-spin filling), and the lowest 1 are listed. Heights are counted from the state that the search began with, which lies below them all
start           above lowest (eV an ion)  gap (eV)  moments (μB)
↑ none, ↓ none  0.0001                    0.00      S |m| 0.00 to 0.21 Ti |m| 0.34 to 0.90 V +2.47,+2.46 Nb +0.23,+0.03 Ta +0.03,+0.12

Occupation-matrix control in r²SCAN+U, polymorph S95, Ti with 1 electrons on six of the cell's eight Ti ions, over which the whole cell's energy is shared, while the others start as they last ended: 5 of 5 starts converged (the shell has 5 high-spin fillings), and the lowest 5 are listed
start            above lowest (eV an ion)  gap (eV)  moments (μB)
↑ z2, ↓ none     0.0000                    0.16      S |m| 0.00 to 0.21 Ti |m| 0.07 to 0.89 V +2.47,+2.46
↑ yz, ↓ none     0.0373                    0.00      S |m| 0.00 to 0.21 Ti |m| 0.36 to 0.88 V +2.47,+2.46 Nb +0.23,+0.23
↑ x2-y2, ↓ none  0.0373                    0.00      S |m| 0.00 to 0.21 Ti |m| 0.36 to 0.88 V +2.47,+2.46 Nb +0.23,+0.23
↑ xy, ↓ none     0.0633                    0.00      S |m| 0.00 to 0.21 Ti |m| 0.36 to 0.90 V +2.47,+2.46 Nb +0.24,+0.03 Ta +0.03,+0.12
↑ xz, ↓ none     0.1606                    0.00      Ti |m| 0.32 to 0.85 V +2.46,+2.47 Nb +0.24,+0.20

Occupation-matrix control in r²SCAN+U, polymorph S95, V with 0 electrons: 1 of 1 starts converged (the shell has 1 high-spin filling), and the lowest 1 are listed. Heights are counted from the state that the search began with, which lies below them all
start           above lowest (eV an ion)  gap (eV)  moments (μB)
↑ none, ↓ none  0.0001                    0.00      S |m| 0.00 to 0.21 Ti |m| 0.34 to 0.90 V +2.47,+2.46 Nb +0.23,+0.03 Ta +0.03,+0.11

U-ramping in r²SCAN+U, polymorph S95
share of U  E (eV)        gap (eV)
0           -94122.55561  0.0
0.1         -94119.10768  0.0
0.2         -94115.70794  0.0
0.4         -94109.04953  0.0
0.6         -94102.57292  0.0
0.8         -94096.25826  0.0
1           -94091.48315  0.0

The routes to the ground state at that U, polymorph S95. Each is named for its start, which the run is free to leave. The fillings tried have the nominal charge's count of electrons, or one within an electron of it. Where none of them beat the state that the search began with, an element's lowest filling is that state's
route                          E (eV)        gap (eV)  moments (μB)
lowest of all                  -94092.1402   0.161     S |m| 0.00 to 0.21 Ti +0.07,+0.87,+0.80,+0.85,+0.89,+0.87,+0.72,+0.73 V +2.47,+2.46
each element's lowest filling  -94091.9506   0.0       S |m| 0.00 to 0.21 Ti +0.35,+0.87,+0.81,+0.85,+0.90,+0.50,+0.72,+0.73 V +2.47,+2.46 Nb +0.23,+0.03 Ta +0.03,+0.11
Our code's search              -94092.1402   0.161     S |m| 0.00 to 0.21 Ti +0.07,+0.87,+0.80,+0.85,+0.89,+0.87,+0.72,+0.73 V +2.47,+2.46
U-ramping                      -94091.48315  0.0       S |m| 0.00 to 0.10 Ti +0.43,+0.87,+0.12,+0.80,+0.41,+0.87,+0.74,+0.84 V +2.47,+2.46 Nb -0.06,+0.23

Unlike fillings after relaxation of the cell and atoms in r²SCAN+U+D4, polymorph S95. The spin orders are calculated on filling 2
state                      atoms  volume (Å³ an atom)  space group  E (eV)        gap (eV)  moments (μB)
filling 1 (stopped short)  56     21.098               P1           -94100.88969  0.392     P +0.01,-0.16 S |m| 0.00 to 0.14 Ti +0.04,+0.96,+0.86,+0.89,+0.98,+0.96,+0.84,+0.84 V +2.53,+2.50
filling 2 (stopped short)  56     21.098               P1           -94100.8897   0.392     P +0.01,-0.16 S |m| 0.00 to 0.14 Ti +0.04,+0.96,+0.86,+0.89,+0.98,+0.96,+0.84,+0.84 V +2.53,+2.50

The primitive cell to which the supercells and wavevectors below refer, and its spins, polymorph S95
a =   7.0800  -0.0306   0.0041  (Å; length 7.080)
b =  -3.5757  10.3573  -0.0710  (Å; length 10.957)
c =  -3.5121  -2.6100  16.1517  (Å; length 16.734)
element  fractional position   moment (μB)
Ti       0.7082 0.2779 0.6370  +0.95
Ti       0.6159 0.9194 0.8040  +0.86
Ti       0.1111 0.9167 0.8018  +0.89
Ti       0.5621 0.7510 0.3656  +0.98
Ti       0.7105 0.7836 0.1398  +0.96
Ti       0.6148 0.4093 0.2948  +0.84
Ti       0.0857 0.4083 0.2923  +0.84
V        0.1670 0.6080 0.7201  +2.53
V        0.1688 0.1108 0.2236  +2.50

Collinear spin orders in r²SCAN+U, polymorph S95: the lowest 14 of 36, each against parallel spins in its own supercell (rows of the matrix on the primitive cell)
supercell    spins               above parallel (meV a primitive cell)  gap (eV)
100/010/001  uuuddddud           -0.528                                 0.40
100/010/002  uuuuuuuuuuuuddddud  -0.255                                 0.40
110/020/001  udduuddduduuddddud  0.900                                  0.39
110/020/001  uuduuuddudduddduud  2.940                                  0.40
100/010/001  uuuudddud           3.683                                  0.40
100/010/002  uuuduuuuuddduddddd  4.165                                  0.41
100/010/001  uuuduuuuu           4.636                                  0.40
100/010/001  uddduuudu           7.478                                  0.40
100/010/001  uuudddddu           15.591                                 0.40
100/010/001  uuuuuuudd           16.075                                 0.40
100/010/001  uuuuddddu           17.977                                 0.40
100/010/001  udddudddd           19.059                                 0.38
100/010/001  uuuduuudd           19.119                                 0.40
110/020/001  uduuuuuudduddduddu  21.067                                 0.41

The order that is called the lowest from here on, polymorph S95
uuuddddud in 100/010/001

Heisenberg fit, E = −Σ J s·s′ over pairs of unit spins within 7.0 Å, polymorph S95: 36 orders, rms energy 42.669 meV, rms miss of an order that is left out 12.334 meV
pair   distance (Å)  pairs a cell  J (meV)         error (meV)
Ti–Ti  3.35–3.52     2             8.126           1.250
Ti–Ti  3.56–3.73     2             3.710           1.259
Ti–Ti  3.99–4.14     3             0.385           0.728
Ti–Ti  4.96–4.97     2             0.934           0.706
Ti–Ti  5.89–6.07     4             not determined
Ti–Ti  6.12–6.30     4             not determined
Ti–Ti  6.53–6.71     4             not determined
Ti–Ti  6.89–6.91     3             not determined
Ti–V   3.61–3.72     4             0.867           0.558
Ti–V   3.86–3.88     2             2.718           0.869
Ti–V   5.86–6.03     3             not determined
Ti–V   6.11–6.25     3             not determined
Ti–V   6.32–6.34     2             not determined
Ti–V   6.64–6.64     1             not determined
Ti–V   6.93–6.93     1             not determined

Our DFT code, HSE06, polymorph S95, the lowest order, run in supercell 100/010/002
Crystal: 112 atoms, lattice volume = 2363.018 Å³
Magnetization: 0.0000 μB (432.0000 up, 432.0000 down)
Absolute magnetization: 30.6025 μB (∫|ρ↑−ρ↓|, with the PAW one-centre terms)
E sigma→0 (E₀):  -187767.382170 eV

Our DFT code, HSE06, polymorph S95, a rival (uuuuuuuuuuuuddddud in 100/010/002), run in supercell 100/010/002
Crystal: 112 atoms, lattice volume = 2363.018 Å³
Magnetization: 12.0000 μB (438.0000 up, 426.0000 down)
Absolute magnetization: 30.6225 μB (∫|ρ↑−ρ↓|, with the PAW one-centre terms)
E sigma→0 (E₀):  -187767.382382 eV


Classical Monte Carlo on the fitted couplings, without anisotropy, polymorph S95. Those that aren't determined keep the damped fit's own values. The order parameter m is the root of the spins' share in their strongest wavevector, and the other columns are the largest cell's. χ is from the net moment's mean square with nothing subtracted, so in a cell with a net moment it grows with the cell
T (K)  m, 432 spins  m, 1728 spins  m, 3456 spins  C (k_B a spin)  χ (μB/T a spin)  net moment / saturation  wavevector
3.72   0.867         0.854          0.857          1.12            238              0.847                    0 0 0
4.94   0.821         0.790          0.805          1.15            157              0.792                    0 0 0
6.11   0.776         0.750          0.756          1.09            110              0.739                    0 0 0
8.1    0.696         0.641          0.655          1.20            60.6             0.631                    0 0 0
10     0.574         0.538          0.546          1.21            32.6             0.514                    0 0 0
13.3   0.385         0.275          0.237          1.10            2.02             0.137                    0 0 0.25
17.6   0.322         0.193          0.142          0.70            0.221            0.052                    0 0 0.25
21.8   0.290         0.168          0.123          0.66            0.102            0.039                    0 0 0.25
29     0.266         0.149          0.109          0.43            0.0411           0.029                    0 0.125 0

Peaks in that Monte Carlo, polymorph S95
spins  peak of m's variance (K)  maximum of smoothed C (K)  its height (k_B a spin)
432    11.53                     10                         1.30
1728   10.47                     11.5                       1.32
3456   12.08                     10.8                       1.31
peak of m's variance for 8 sets of couplings drawn from the fit's errors, each cooled through half as many temperatures, 432 spins (K): 9.55, 5.91, 5.7, 10.97, 13.14, 13.35, 6.6, 13.34
their standard deviation (K): 3.38
m at the lowest temperature (1.12 K), from the smallest cell to the largest: 0.960, 0.958, 0.959
the largest cell's strongest wavevector at the 37 temperatures below the peak: 0 0 0 at 37
its highest m there: 0.959

The lowest order after its own relaxation in r²SCAN+U+D4, polymorph S95
state         atoms  volume (Å³ an atom)  space group  E (eV)        gap (eV)  moments (μB)
lowest order  56     21.096               P1           -94100.91367  0.428     P +0.01,+0.16 S |m| 0.00 to 0.14 Ti +0.04,+0.95,+0.87,+0.88,-0.98,-0.96,-0.84,-0.84 V +2.53,-2.50


Our DFT code, the lowest of the runs with spin–orbit coupling, polymorph S95. Fully relativistic potentials give this energy a zero of its own.
  R²SCAN+U gives a shell that isn't half full too little orbital moment, in an f shell by several times, so its orbital and total
  moments here are unreliable
Magnetization: |M| = 0.0040 μB,  M = (+0.0030, -0.0013, +0.0024) μB
E sigma→0 (E₀):  -94015.492837 eV
--- Hubbard shell moments (per corrected site; Tr N in electrons; μ in μ_B) ---
  shell 0 (Ti): Tr N=2.4820  μ_S=(-0.0009, +0.0475, +0.0253)  μ_L=(+0.0001, -0.0006, -0.0005)  μ=(-0.0008, +0.0468, +0.0248)
  shell 1 (Ti): Tr N=2.5444  μ_S=(-0.0211, +1.0259, +0.5491)  μ_L=(+0.0001, -0.0098, -0.0008)  μ=(-0.0210, +1.0162, +0.5482)
  shell 2 (Ti): Tr N=2.3502  μ_S=(-0.0193, +0.9385, +0.5025)  μ_L=(-0.0055, -0.0114, -0.0043)  μ=(-0.0248, +0.9272, +0.4982)
  shell 3 (Ti): Tr N=2.3457  μ_S=(-0.0194, +0.9461, +0.5066)  μ_L=(+0.0045, -0.0157, -0.0054)  μ=(-0.0149, +0.9304, +0.5012)
  shell 4 (Ti): Tr N=2.5304  μ_S=(+0.0215, -1.0517, -0.5627)  μ_L=(-0.0003, +0.0130, +0.0028)  μ=(+0.0211, -1.0388, -0.5599)
  (the other shells' lines are left out)



Our DFT code, high-frequency dielectric tensor by linear response in HSE06, polymorph S95, and the hybrid's share of exact exchange
  7.742   -0.016    0.000
 -0.016    6.496    0.043
  0.000    0.043    5.014
3 / trace = 3 / 19.251 = 0.156
Our DFT code warned that the k-mesh looks too coarse for this response.

On the structure relaxed in r2SCAN+EpsX+D4, polymorph S95 (56 atoms, P1, 20.197 Å³ an atom). The gaps are between the points of a coarse k-mesh, and so are upper limits
method and order                E (eV)        gap (eV)  net moment (μB)  moments (μB)
r2SCAN+EpsX+D4, lowest order    -94109.06444  0.0       1.0              Ti +0.18,+0.67,+0.80,+0.81,-0.37,-0.25,-0.42,-0.44 V +2.42,-2.44 Nb +0.25,-0.39 Ta +0.13,-0.14
r2SCAN+EpsX+D4, parallel spins  -94109.06142  0.0       11.0             Ti +0.18,+0.68,+0.80,+0.81,+0.35,-0.18,+0.42,+0.44 V +2.42,+2.44 Nb +0.26,+0.39 Ta +0.13,-0.11
HSE06+D4, lowest order          -93899.9402   0.0       1.0              Ti +0.17,+0.66,+0.79,+0.80,-0.37,-0.23,-0.41,-0.43 V +2.41,-2.43 Nb +0.24,-0.37 Ta +0.12,-0.14
runs in which some moments turned over or changed size, to under a third, and which so ended in another state than they started in: that relaxation

The lowest order's own cell after that relaxation, and its moments over 0.3 μB, polymorph S95. Some moments turned over or were lost in that relaxation, so this is no longer the lowest order
a =   6.8704  -0.0039  -0.0032  (Å; length 6.870)
b =  -3.4315  10.2654   0.0228  (Å; length 10.824)
c =  -3.4340  -2.4636  16.0361  (Å; length 16.584)
element  fractional position   moment (μB)
Ti       0.7186 0.2731 0.6404  +0.68
Ti       0.6136 0.9172 0.8043  +0.80
Ti       0.1103 0.9158 0.8035  +0.81
Ti       0.5738 0.7449 0.3669  -0.37
Ti       0.6373 0.4145 0.2931  -0.42
Ti       0.0715 0.4174 0.2920  -0.44
V        0.1642 0.6071 0.7227  +2.42
V        0.1663 0.1145 0.2207  -2.44
Nb       0.0421 0.7415 0.3636  -0.39

Our DFT code, HSE06+D4, polymorph S95: the lowest order once more, with slower mixing and whole bands filled, since none of the final hybrid runs ended in it. It is on the structure that r²SCAN+U+D4 relaxed, at 500 eV and on a 2×1×1 k-mesh
Crystal: 56 atoms, lattice volume = 1181.377 Å³
Magnetization: 0.0000 μB (216.0000 up, 216.0000 down)
Absolute magnetization: 15.3156 μB (∫|ρ↑−ρ↓|, with the PAW one-centre terms)
E sigma→0 (E₀):  -93898.188410 eV
gap on that mesh (eV): 0.310
element  moment in r²SCAN+U (μB)  in HSE06 (μB)
Ti       +0.95                    +0.80
Ti       +0.87                    +0.82
Ti       +0.88                    +0.83
Ti       -0.98                    -0.79
Ti       -0.96                    -0.80
Ti       -0.84                    -0.77
Ti       -0.84                    -0.77
V        +2.53                    +2.48
V        -2.50                    -2.44

Starting structure, polymorph S97, as r²SCAN+rVV10 relaxed it
atoms  volume (Å³ an atom)
56     19.914

Our DFT code, linear response in r²SCAN+U, polymorph S97, in a first state, with U in = Ti 4.0 eV, V 4.0 eV, cell repeated 1×1×1
Crystal: 56 atoms, lattice volume = 1115.200 Å³
Ti (atom 42 and its equivalents): n₀ = 2.5747, χ₀ = -0.7214 eV⁻¹, χ = -0.1704 eV⁻¹, U = 4.481 eV
Ti (atom 43 and its equivalents): n₀ = 2.6538, χ₀ = -0.4603 eV⁻¹, χ = -0.1607 eV⁻¹, U = 4.049 eV
Ti (atom 44 and its equivalents): n₀ = 2.4634, χ₀ = -0.3432 eV⁻¹, χ = -0.1470 eV⁻¹, U = 3.885 eV
Ti (atom 45 and its equivalents): n₀ = 2.4384, χ₀ = -0.3290 eV⁻¹, χ = -0.1449 eV⁻¹, U = 3.858 eV
Ti (atom 46 and its equivalents): n₀ = 2.5708, χ₀ = -0.7399 eV⁻¹, χ = -0.1712 eV⁻¹, U = 4.491 eV
Ti (atom 47 and its equivalents): n₀ = 2.6692, χ₀ = -0.4649 eV⁻¹, χ = -0.1609 eV⁻¹, U = 4.065 eV
Ti (atom 48 and its equivalents): n₀ = 2.4584, χ₀ = -0.4050 eV⁻¹, χ = -0.1507 eV⁻¹, U = 4.163 eV
Ti (atom 49 and its equivalents): n₀ = 2.4585, χ₀ = -0.4125 eV⁻¹, χ = -0.1515 eV⁻¹, U = 4.173 eV
V (atom 50 and its equivalents): n₀ = 3.6025, χ₀ = -0.1488 eV⁻¹, χ = -0.0916 eV⁻¹, U = 4.199 eV
V (atom 51 and its equivalents): n₀ = 3.6126, χ₀ = -0.1542 eV⁻¹, χ = -0.0934 eV⁻¹, U = 4.227 eV

Our DFT code, linear response in r²SCAN+U, polymorph S97, in the lowest state of the search below, with U in = Ti 4.15 eV, V 4.21 eV, cell repeated 1×1×1
Crystal: 56 atoms, lattice volume = 1115.200 Å³
Ti (atom 42 and its equivalents): n₀ = 2.6507, χ₀ = -0.4648 eV⁻¹, χ = -0.1603 eV⁻¹, U = 4.085 eV
Ti (atom 43 and its equivalents): n₀ = 2.6514, χ₀ = -0.4543 eV⁻¹, χ = -0.1604 eV⁻¹, U = 4.034 eV
Ti (atom 44 and its equivalents): n₀ = 2.3396, χ₀ = -0.5990 eV⁻¹, χ = -0.1613 eV⁻¹, U = 4.530 eV
Ti (atom 45 and its equivalents): n₀ = 2.4234, χ₀ = -0.3429 eV⁻¹, χ = -0.1459 eV⁻¹, U = 3.935 eV
Ti (atom 46 and its equivalents): n₀ = 2.6285, χ₀ = -0.4587 eV⁻¹, χ = -0.1595 eV⁻¹, U = 4.088 eV
Ti (atom 47 and its equivalents): n₀ = 2.6545, χ₀ = -0.4563 eV⁻¹, χ = -0.1605 eV⁻¹, U = 4.039 eV
Ti (atom 48 and its equivalents): n₀ = 2.4501, χ₀ = -0.4174 eV⁻¹, χ = -0.1514 eV⁻¹, U = 4.205 eV
Ti (atom 49 and its equivalents): n₀ = 2.4503, χ₀ = -0.4020 eV⁻¹, χ = -0.1505 eV⁻¹, U = 4.152 eV
V (atom 50 and its equivalents): n₀ = 3.5993, χ₀ = -0.1465 eV⁻¹, χ = -0.0911 eV⁻¹, U = 4.154 eV
V (atom 51 and its equivalents): n₀ = 3.6047, χ₀ = -0.1491 eV⁻¹, χ = -0.0918 eV⁻¹, U = 4.189 eV



Occupation-matrix control in r²SCAN+U, polymorph S97, Ti with 0 electrons on two of the cell's eight Ti ions, over which the whole cell's energy is shared, while the others start as they last ended: 1 of 1 starts converged (the shell has 1 high-spin filling), and the lowest 1 are listed
start           above lowest (eV an ion)  gap (eV)  moments (μB)
↑ none, ↓ none  0.0000                    0.00      S |m| 0.00 to 0.21 Ti |m| 0.37 to 0.88 V +2.47,+2.46 Nb +0.24,+0.23

Occupation-matrix control in r²SCAN+U, polymorph S97, Ti with 1 electrons on six of the cell's eight Ti ions, over which the whole cell's energy is shared, while the others start as they last ended: 5 of 5 starts converged (the shell has 5 high-spin fillings), and the lowest 5 are listed
start            above lowest (eV an ion)  gap (eV)  moments (μB)
↑ x2-y2, ↓ none  0.0000                    0.83      S |m| 0.00 to 0.22 Ti |m| 0.20 to 0.89 V +2.47,+2.46
↑ yz, ↓ none     0.0067                    0.00      S |m| 0.00 to 0.21 Ti |m| 0.35 to 0.89 V +2.47,+2.46 Nb +0.23,+0.02
↑ z2, ↓ none     0.0100                    0.00      S |m| 0.00 to 0.21 Ti |m| 0.37 to 0.88 V +2.47,+2.46 Nb +0.24,+0.23
↑ xy, ↓ none     0.0368                    0.00      S |m| 0.00 to 0.21 Ti |m| 0.37 to 0.88 V +2.47,+2.46 Nb +0.25,+0.23
↑ xz, ↓ none     0.0806                    0.00      Ti |m| 0.37 to 0.86 V +2.47,+2.47 Nb +0.24,+0.20

Occupation-matrix control in r²SCAN+U, polymorph S97, V with 0 electrons: 1 of 1 starts converged (the shell has 1 high-spin filling), and the lowest 1 are listed. Heights are counted from the state that the search began with, which lies below them all
start           above lowest (eV an ion)  gap (eV)  moments (μB)
↑ none, ↓ none  0.5364                    0.00      S |m| 0.00 to 0.21 Ti |m| 0.38 to 0.88 V +2.47,+0.82 Nb +0.24,+0.23

U-ramping in r²SCAN+U, polymorph S97
share of U  E (eV)        gap (eV)
0           -94122.56135  0.0
0.1         -94119.10687  0.0
0.2         -94115.70152  0.0
0.4         -94109.03418  0.0
0.6         -94102.5476   0.0
0.8         -94096.22238  0.0
1           -94091.4365   0.0

The routes to the ground state at that U, polymorph S97. Each is named for its start, which the run is free to leave. The fillings tried have the nominal charge's count of electrons, or one within an electron of it. Where none of them beat the state that the search began with, an element's lowest filling is that state's
route                          E (eV)        gap (eV)  moments (μB)
lowest of all                  -94092.11689  0.815     S |m| 0.00 to 0.22 Ti +0.87,+0.87,+0.12,+0.80,+0.89,+0.87,+0.72,+0.73 V +2.47,+2.46
each element's lowest filling  -94091.62185  0.0       S |m| 0.00 to 0.21 Ti +0.47,+0.87,+0.76,+0.18,+0.89,+0.87,+0.72,+0.73 V +2.47,+2.46 Nb -0.16,+0.03
Our code's search              -94092.11689  0.815     S |m| 0.00 to 0.22 Ti +0.87,+0.87,+0.12,+0.80,+0.89,+0.87,+0.72,+0.73 V +2.47,+2.46
U-ramping                      -94091.4365   0.0       Ti +0.36,-0.86,+0.12,+0.80,+0.46,+0.86,+0.76,+0.86 V +2.46,+2.47 Nb +0.21,+0.19

Unlike fillings after relaxation of the cell and atoms in r²SCAN+U+D4, polymorph S97. The spin orders are calculated on filling 1
state      atoms  volume (Å³ an atom)  space group  E (eV)        gap (eV)  moments (μB)
filling 1  56     21.176               P1           -94100.76135  0.75      P +0.01,-0.16 S |m| 0.01 to 0.15 Ti +0.96,+0.96,+0.04,+0.86,+0.98,+0.96,+0.84,+0.84 V +2.54,+2.50
filling 2  56     20.99                P1           -94100.52847  0.0       P -0.05,-0.12 S |m| 0.01 to 0.11 Ti +0.94,+0.95,+0.87,+0.88,+0.99,+0.32,+0.85,+0.85 V +2.52,+2.51

The same in HSE06+D4, polymorph S97
state      E (eV)        gap (eV)  moments (μB)
filling 1  -93898.1761   0.822     P +0.01,-0.13 S |m| 0.00 to 0.13 Ti +0.78,+0.81,+0.05,+0.80,+0.80,+0.80,+0.76,+0.77 V +2.49,+2.43
filling 2  -93898.16919  0.0       P +0.01,-0.12 S |m| 0.00 to 0.11 Ti +0.77,+0.37,+0.82,+0.83,+0.80,+0.19,+0.78,+0.78 V +2.47,+2.44 Ta +0.10,+0.10

The primitive cell to which the supercells and wavevectors below refer, and its spins, polymorph S97
a =   7.0951  -0.0290   0.0096  (Å; length 7.095)
b =  -3.5816  10.3146  -0.1103  (Å; length 10.919)
c =  -3.4971  -2.6478  16.2496  (Å; length 16.831)
element  fractional position   moment (μB)
Ti       0.0469 0.2380 0.8773  +0.96
Ti       0.1942 0.2757 0.6357  +0.96
Ti       0.5944 0.9166 0.8004  +0.86
Ti       0.5452 0.7480 0.3666  +0.98
Ti       0.6946 0.7778 0.1419  +0.96
Ti       0.5994 0.4052 0.2956  +0.84
Ti       0.0699 0.4038 0.2939  +0.84
V        0.6527 0.6086 0.7189  +2.54
V        0.1517 0.1068 0.2239  +2.50

Collinear spin orders in r²SCAN+U, polymorph S97: the lowest 14 of 34, each against parallel spins in its own supercell (rows of the matrix on the primitive cell)
supercell    spins               above parallel (meV a primitive cell)  gap (eV)
200/010/001  ddudddddduududddud  -13.041                                0.74
200/010/001  ddudddddduudddddud  -8.678                                 0.77
110/020/001  ddduuudduuuuddduud  -6.826                                 0.81
101/011/002  uuuduuuuudddduuudu  -5.658                                 0.70
101/010/002  dduduuuduuudduuuuu  -5.461                                 0.70
200/010/001  ddudddddduuddddduu  -3.708                                 0.76
101/010/002  dduduuuuuuudduuuuu  -3.323                                 0.70
100/010/001  uuuduuuuu           3.762                                  0.72
100/010/001  uddduuudu           5.411                                  0.72
100/010/001  uuddddduu           12.447                                 0.74
100/010/001  uuuuuuudd           14.545                                 0.74
100/010/001  uddduuuud           16.339                                 0.69
100/010/001  udduddduu           17.092                                 0.69
100/010/001  uduuduuuu           19.661                                 0.73

The order that is called the lowest from here on, polymorph S97
ddudddddduududddud in 200/010/001

Orders of polymorph S97 that are left out of that ranking and of the fit
supercell    spins               above parallel (meV a primitive cell)  why
100/010/001  uuduuuddd           63.884                                 A shell's filling changed, in it or in its cell's parallel start.
100/010/001  uddududdd           45.256                                 A shell's filling changed, in it or in its cell's parallel start.
110/020/001  ddduuuuuduuddddddu  36.552                                 A shell's filling changed, in it or in its cell's parallel start.
110/020/001  uuuudddddududuuudd  46.475                                 A shell's filling changed, in it or in its cell's parallel start.

Heisenberg fit, E = −Σ J s·s′ over pairs of unit spins within 7.0 Å, polymorph S97: 34 orders, rms energy 38.773 meV, rms miss of an order that is left out 7.985 meV
pair   distance (Å)  pairs a cell  J (meV)         error (meV)
Ti–Ti  3.35–3.35     1             17.704          1.271
Ti–Ti  3.75–3.78     2             5.692           0.941
Ti–Ti  3.99–4.15     3             1.801           0.685
Ti–Ti  4.42–4.42     1             2.551           1.196
Ti–Ti  4.95–4.95     1             6.435           1.244
Ti–Ti  6.00–6.12     6             0.051           0.392
Ti–Ti  6.28–6.31     3             -2.226          0.512
Ti–Ti  6.51–6.69     5             -0.304          0.412
Ti–Ti  6.72–6.72     1             not determined
Ti–Ti  6.93–6.97     2             not determined
Ti–V   3.61–3.70     3             0.843           0.530
Ti–V   3.85–3.89     2             1.792           0.767
Ti–V   5.87–6.04     3             -0.164          0.492
Ti–V   6.09–6.21     6             0.228           0.347
Ti–V   6.33–6.36     2             not determined
Ti–V   6.56–6.62     2             not determined
Ti–V   6.93–6.93     1             not determined

Our DFT code, HSE06, polymorph S97, the lowest order, run in supercell 200/010/001
Crystal: 112 atoms, lattice volume = 2371.720 Å³
Magnetization: -10.0000 μB (427.0000 up, 437.0000 down)
Absolute magnetization: 30.2755 μB (∫|ρ↑−ρ↓|, with the PAW one-centre terms)
E sigma→0 (E₀):  -187767.652507 eV

Our DFT code, HSE06, polymorph S97, a rival (ddudddddduudddddud in 200/010/001), run in supercell 200/010/001
Crystal: 112 atoms, lattice volume = 2371.720 Å³
Magnetization: -12.0000 μB (426.0000 up, 438.0000 down)
Absolute magnetization: 30.5208 μB (∫|ρ↑−ρ↓|, with the PAW one-centre terms)
E sigma→0 (E₀):  -187767.596973 eV


Classical Monte Carlo on the fitted couplings, without anisotropy, polymorph S97. Those that aren't determined keep the damped fit's own values. The order parameter m is the root of the spins' share in their strongest wavevector, and the other columns are the largest cell's. χ is from the net moment's mean square with nothing subtracted, so in a cell with a net moment it grows with the cell
T (K)  m, 432 spins  m, 1728 spins  m, 3456 spins  C (k_B a spin)  χ (μB/T a spin)  net moment / saturation  wavevector
2      0.680         0.676          0.698          1.10            22               0.187                    0.5 0 0.5
3.35   0.606         0.599          0.623          1.07            5.73             0.123                    0.5 0 0.5
4.44   0.547         0.519          0.551          1.33            6.31             0.146                    0.5 0 0.5
5.49   0.464         0.396          0.385          1.53            7.86             0.184                    0.5 0 0.5
7.29   0.383         0.315          0.279          1.03            1.39             0.077                    0 0 0.5
9.67   0.346         0.234          0.197          0.99            0.488            0.057                    0 0 0.25
12     0.326         0.210          0.167          0.87            0.187            0.040                    0 0 0.25

Peaks in that Monte Carlo, polymorph S97
spins  peak of m's variance (K)  maximum of smoothed C (K)  its height (k_B a spin)
432    5.36                      5.89                       1.25
1728   7.71                      5                          1.29
3456   5.49                      5.49                       1.28
peak of m's variance for 8 sets of couplings drawn from the fit's errors, each cooled through half as many temperatures, 432 spins (K): 7.22, 6.83, 11.26, 3.51, 13.78, 11.38, 8.04, 5.48
their standard deviation (K): 3.43
m at the lowest temperature (2 K), from the smallest cell to the largest: 0.680, 0.676, 0.698
the largest cell's strongest wavevector at the 12 temperatures below the peak: 0.5 0 0.5 at 12
its highest m there: 0.698, too low to establish an order with one wavevector

The lowest order after its own relaxation in r²SCAN+U+D4, polymorph S97. A supercell has its own k-mesh, so this energy doesn't compare with the primitive cell's
state         atoms  volume (Å³ an atom)  space group  E (eV)         gap (eV)  moments (μB)
lowest order  112    21.174               P1           -188201.56452  0.749     P -0.00,+0.16,+0.00,+0.16 S |m| 0.01 to 0.15 Ti |m| 0.00 to 0.99 V -2.54,-2.50,+2.54,-2.50


Our DFT code, the lowest of the runs with spin–orbit coupling, polymorph S97. Fully relativistic potentials give this energy a zero of its own.
  R²SCAN+U gives a shell that isn't half full too little orbital moment, in an f shell by several times, so its orbital and total
  moments here are unreliable
Magnetization: |M| = 9.9978 μB,  M = (-9.9978, -0.0064, -0.0015) μB
E sigma→0 (E₀):  -188030.802099 eV
--- Hubbard shell moments (per corrected site; Tr N in electrons; μ in μ_B) ---
  shell 0 (Ti): Tr N=2.5464  μ_S=(-1.1806, +0.0000, +0.0000)  μ_L=(+0.0167, -0.0001, +0.0002)  μ=(-1.1639, -0.0001, +0.0002)
  shell 1 (Ti): Tr N=2.5398  μ_S=(-1.1844, +0.0000, +0.0000)  μ_L=(+0.0177, -0.0007, +0.0007)  μ=(-1.1667, -0.0007, +0.0007)
  shell 2 (Ti): Tr N=2.3132  μ_S=(+0.0097, +0.0003, +0.0003)  μ_L=(-0.0003, +0.0001, +0.0000)  μ=(+0.0095, +0.0005, +0.0004)
  shell 3 (Ti): Tr N=2.3296  μ_S=(+1.0508, -0.0002, +0.0000)  μ_L=(-0.0203, +0.0057, +0.0004)  μ=(+1.0304, +0.0055, +0.0005)
  shell 4 (Ti): Tr N=2.5313  μ_S=(-1.2181, +0.0002, -0.0000)  μ_L=(+0.0186, -0.0003, +0.0005)  μ=(-1.1994, -0.0001, +0.0005)
  (the other shells' lines are left out)



Our DFT code, high-frequency dielectric tensor by linear response in HSE06, polymorph S97, and the hybrid's share of exact exchange
  7.789   -0.023   -0.023
 -0.023    6.534    0.101
 -0.023    0.101    4.860
3 / trace = 3 / 19.183 = 0.156
Our DFT code warned that the k-mesh looks too coarse for this response.


The lowest order's own cell after that relaxation, and its moments over 0.3 μB, polymorph S97. Some moments turned over or were lost in that relaxation, so this is no longer the lowest order
a =   3.4265 -10.2146   0.0591  (Å; length 10.774)
b = -13.7063   0.0123  -0.0029  (Å; length 13.706)
c =   3.4047   2.5623 -16.2108  (Å; length 16.762)
element  fractional position   moment (μB)
Ti       0.7285 0.4007 0.3598  -0.62
Ti       0.0873 0.2040 0.2002  +0.74
Ti       0.5933 0.1992 0.7089  -0.76
Ti       0.5887 0.4747 0.7069  -0.41
V        0.3926 0.1747 0.2778  -2.43
V        0.8881 0.4248 0.7769  -2.42
Nb       0.7599 0.2308 0.1337  -0.48
Nb       0.2608 0.4824 0.6361  +0.44
Ti       0.7283 0.9009 0.3601  +0.62
Ti       0.0877 0.7041 0.2004  -0.74
Ti       0.2245 0.6508 0.8596  -0.51
Ti       0.5876 0.6891 0.7053  -0.43
Ti       0.5929 0.9684 0.7074  -0.83
V        0.3926 0.6747 0.2778  +2.43
V        0.8909 0.9234 0.7771  -2.42
Nb       0.7603 0.7309 0.1338  +0.48
Nb       0.2657 0.9826 0.6389  -0.47

Our DFT code, HSE06+D4, polymorph S97: the lowest order once more, with slower mixing and whole bands filled, since none of the final hybrid runs ended in it. It is on the structure that r²SCAN+U+D4 relaxed, at 500 eV and on a 1×1×1 k-mesh
Crystal: 112 atoms, lattice volume = 2371.465 Å³
Magnetization: -10.0000 μB (427.0000 up, 437.0000 down)
Absolute magnetization: 30.2725 μB (∫|ρ↑−ρ↓|, with the PAW one-centre terms)
E sigma→0 (E₀):  -187796.542997 eV
gap on that mesh (eV): 0.841
element  moment in r²SCAN+U (μB)  in HSE06 (μB)
Ti       -0.96                    -0.73
Ti       -0.97                    -0.78
Ti       +0.85                    +0.79
Ti       -0.99                    -0.75
Ti       -0.96                    -0.80
Ti       -0.84                    -0.76
Ti       -0.84                    -0.77
V        -2.54                    -2.49
V        -2.50                    -2.43
Ti       +0.96                    +0.73
Ti       +0.97                    +0.78
Ti       -0.85                    -0.79
Ti       +0.99                    +0.75
Ti       -0.96                    -0.80
Ti       -0.84                    -0.76
Ti       -0.84                    -0.77
V        +2.54                    +2.49
V        -2.50                    -2.43
